# Charges and bonding: Li2Cr2AsBr5, polymorph F2

The nominal charges in Li2Cr2AsBr5 are Li +1, Cr +3, As -3 and Br -1.

Charges and bonding of Li2Cr2AsBr5 in polymorph F2
Structure: F2-1 (Cm), 20 atoms, standing for 100% of the weight at 300 K
That share includes any other orderings that were assigned to it
Spins: collinear, with opposed sublattices, the lowest order found in this cell; U − J: Cr 2.1 eV, as calculated in VASP for this composition, chosen within the range tried to match HSE06's moment
Method: Bader basins of the density in r²SCAN+U with rVV10, by critic2

Bader charges (e) and basin volumes (Å³), as each element's mean (± is the change with lighter settings and to HSE06, and at least 0.01)
Li: +0.91 ± 0.01, nominal charge +1, volume 3.9
Cr: +1.20 ± 0.03, nominal charge +3, volume 12.6, sites from +1.13 to +1.28
As: -0.50 ± 0.05, nominal charge -3, volume 30.9
Br: -0.74 ± 0.01, nominal charge -1, volume 34.8, sites from -0.86 to -0.65
Nominal charges are assumed with the formula, for every polymorph alike, and need not be this structure's oxidation states

Hirshfeld charges (e), as each element's mean
Li +0.10, Cr +0.29, As -0.07, Br -0.14

Least density on the line between neighbours (e/Å³), as a mean, with their mean distance and the ELF there
As–As: 0.39 at 2.66 Å, ELF 0.61
Cr–As: 0.34 at 2.61 Å, ELF 0.34
Cr–Br: 0.30 at 2.60 Å, ELF 0.17
Li–Br: 0.07 at 2.69 Å, ELF 0.02

Range of the smooth density's electrostatic energy at the nuclei, among each element's sites (eV; not core levels: no exchange, correlation or one-centre terms)
Li 0.20, Cr 0.64, As 0.00, Br 0.82

Moments of 0.1 μB or more, in spheres (radii Cr 1.13 Å; the spin outside is missed, so projected moments can be larger)
Cr +3.55, +3.55, -3.51, -3.51

Wall time and hardware
r²SCAN+rVV10+U, self-consistent (for the charges), in VASP at 600 eV, 20 atoms of F2-1 (Cm), 22 k-points, 104 bands: 563 s on 16 CPU cores (AMD EPYC)
r²SCAN+rVV10+U, ELF of converged orbitals (for the charges), in VASP at 600 eV, 20 atoms of F2-1 (Cm), 22 k-points, 104 bands: 10 s on 16 CPU cores (AMD EPYC)
r²SCAN+U, self-consistent (for the charges' error bars), in VASP at 500 eV, 20 atoms of F2-1 (Cm), 2 k-points, 104 bands: 89 s on 16 CPU cores (AMD EPYC)
HSE06, self-consistent from converged r²SCAN+U orbitals (for the charges' error bars), in VASP at 500 eV, 20 atoms of F2-1 (Cm), 2 k-points, 96 bands: 528 s on 16 CPU cores (AMD EPYC)
Bader basins in critic2, 20 atoms of F2-1 (Cm), grid 64×180×216: 7.1 s with 16 CPU threads (AMD EPYC)
Hirshfeld charges in critic2, 20 atoms of F2-1 (Cm), grid 64×180×216: 14.9 s with 16 CPU threads (AMD EPYC)
